# Local structure and the atoms' vibrations: Os5Pd3, polymorph S5

Os5Pd3 is treated as an alloy, with no charges.

Local structure and the atoms' vibrations of polymorph S5: near contacts, from the learned potential's harmonic phonons
| Pair | Contacts in the primitive cell | Mean length (Å) | Static variance (Å²) | Thermal σ² at 20 K (Å²) | At 300 K | Range of lengths (Å) | Range of σ² at 300 K |
| --- | --- | --- | --- | --- | --- | --- | --- |
| Pd–Pd | 33 | 2.749 | 0.0003 | 0.0019 | 0.0055 | 2.734 to 2.784 | 0.0045 to 0.0059 |
| Pd–Os | 6 | 2.738 | 0.0002 | 0.0015 | 0.0041 | 2.722 to 2.753 | 0.0039 to 0.0043 |
| Os–Os | 57 | 2.703 | 0.0012 | 0.0010 | 0.0027 | 2.634 to 2.734 | 0.0024 to 0.0041 |

The atoms' vibrations in S5, where β is the reduced partition function ratio for a nominal isotope one unit heavier than the element's mean mass
| Element | Kinetic energy at 300 K (meV) | Mean force constant (N/m) | 1000 ln β per mass unit at 300 K | At 600 K |
| --- | --- | --- | --- | --- |
| Pd | 40.70 | 164 | 0.69 | 0.17 |
| Os | 40.89 | 322 | 0.43 | 0.11 |

Limits and warnings
The motion is harmonic, so the peaks are symmetric. These values have no error bar of their own.

Wall time and hardware
The phonons, the pair distributions and the neutron spectra together, in the learned potential, for S5 (16 atoms in the cell): 37 s on one H100 and 20 CPU cores, both shared with up to five other calculations.
